# Searches of neighbouring compositions: MnSnOF6

DFT here is VASP in r²SCAN+rVV10. “The potential” is a learned interatomic potential.

MnSnF7, as DFT relaxed it:
Cmcm; a 5.607, b 15.146, c 5.604, α 90.0, β 90.0, γ 90.0
Mn 4c 0.500 0.377 0.250
Sn 4c 0.500 0.118 0.250
F 4c 0.000 0.493 0.250
F 16h 0.249 0.134 0.496
F 4c 0.500 0.252 0.250
F 4c 0.500 0.491 0.250
Mn has 6 F at 1.72–2.00 Å; Sn has 6 F at 1.90–2.03 Å.

The relaxation of MnSnF7 on the coarser k-mesh, printed by the script:
step   energy/eV  volume/Å³  force/(eV/Å)  pressure/GPa  cycles
   1  -169.21329    238.578        0.5357         1.833      21
   2  -169.19851    233.832         0.553         2.988      14
   3  -169.26246    238.299        0.0587          0.15      15
   4  -169.26271    238.527        0.0075        -0.196      13
   5  -169.26297    238.013        0.0358        -0.101      13
   6  -169.26306    237.981        0.0075         0.015      15

VASP's OSZICAR for MnSnF7, on the final 5×4×3 k-mesh:
       N       E                     dE             d eps       ncg     rms          rms(c)
DAV:   1     0.361732261233E+04    0.36173E+04   -0.71475E+04 18528   0.827E+03
DAV:   2     0.101776321980E+04   -0.25996E+04   -0.23589E+04 19032   0.220E+03
DAV:   3     0.277805773601E+02   -0.98998E+03   -0.92447E+03 19182   0.857E+02
DAV:   4    -0.205190594968E+03   -0.23297E+03   -0.22499E+03 18894   0.422E+02
DAV:   5    -0.243835841741E+03   -0.38645E+02   -0.37747E+02 19576   0.229E+02
DAV:   6    -0.248425089017E+03   -0.45892E+01   -0.45058E+01 19512   0.811E+01    0.532E+01
DAV:   7    -0.169507109921E+03    0.78918E+02   -0.11401E+02 19024   0.128E+02    0.315E+01
DAV:   8    -0.169582009188E+03   -0.74899E-01   -0.80305E+00 19544   0.527E+01    0.239E+01
DAV:   9    -0.168944893621E+03    0.63712E+00   -0.67782E+00 19256   0.716E+01    0.131E+01
DAV:  10    -0.169284210935E+03   -0.33932E+00   -0.24574E+00 18912   0.360E+01    0.549E+00
DAV:  11    -0.169328058039E+03   -0.43847E-01   -0.55036E-01 18424   0.782E+00    0.302E+00
DAV:  12    -0.169263713354E+03    0.64345E-01   -0.16250E-01 18776   0.134E+01    0.257E+00
DAV:  13    -0.169264451843E+03   -0.73849E-03   -0.64585E-02 19584   0.401E+00    0.739E-01
DAV:  14    -0.169263796461E+03    0.65538E-03   -0.15934E-02 18736   0.161E+00    0.129E+00
DAV:  15    -0.169263457442E+03    0.33902E-03   -0.32375E-03 17872   0.189E+00    0.124E-01
DAV:  16    -0.169263473350E+03   -0.15907E-04   -0.15290E-03 19544   0.631E-01    0.122E-01
DAV:  17    -0.169263473616E+03   -0.26666E-06   -0.26110E-04 19346   0.333E-01    0.344E-02
DAV:  18    -0.169263475722E+03   -0.21057E-05   -0.12853E-05  9344   0.107E-01
   1 F= -.16926348E+03 E0= -.16926348E+03  d E =-.710626E-63  mag=     8.0003

MnSnF8, as DFT relaxed it:
C2/c; a 9.619, b 5.570, c 9.273, α 90.0, β 90.9, γ 90.0
Mn 4e 0.500 0.017 0.750
Sn 4c 0.250 0.750 0.500
F 8f 0.654 0.004 0.633
F 8f 0.835 0.998 0.399
F 8f 0.578 0.225 0.861
F 8f 0.417 0.232 0.139
Mn has 6 F at 1.71–1.90 Å; Sn has 6 F at 1.88–2.07 Å.

The relaxation of MnSnF8 on the coarser k-mesh, printed by the script:
step   energy/eV  volume/Å³  force/(eV/Å)  pressure/GPa  cycles
   1  -178.05697    253.124        0.4951         1.683      21
   2  -178.06958    248.086        0.4933         2.304      13
   3  -178.11707     247.92        0.0565        -0.111      13
   4  -178.12381    248.383        0.0194        -0.026      14

VASP's OSZICAR for MnSnF8, on the final 5×5×3 k-mesh:
       N       E                     dE             d eps       ncg     rms          rms(c)
DAV:   1     0.399971105011E+04    0.39997E+04   -0.79059E+04 20424   0.822E+03
DAV:   2     0.113493571590E+04   -0.28648E+04   -0.26042E+04 20608   0.222E+03
DAV:   3     0.390383501560E+02   -0.10959E+04   -0.10253E+04 20276   0.871E+02
DAV:   4    -0.220971400153E+03   -0.26001E+03   -0.25083E+03 20040   0.428E+02
DAV:   5    -0.265722474904E+03   -0.44751E+02   -0.43617E+02 21096   0.241E+02
DAV:   6    -0.271007056737E+03   -0.52846E+01   -0.52057E+01 21096   0.866E+01    0.612E+01
DAV:   7    -0.177868498154E+03    0.93139E+02   -0.22292E+02 20552   0.148E+02    0.285E+01
DAV:   8    -0.178397934968E+03   -0.52944E+00   -0.10248E+01 21072   0.532E+01    0.223E+01
DAV:   9    -0.177800938240E+03    0.59700E+00   -0.70309E+00 20344   0.735E+01    0.112E+01
DAV:  10    -0.178171169180E+03   -0.37023E+00   -0.21592E+00 21120   0.232E+01    0.645E+00
DAV:  11    -0.178187998257E+03   -0.16829E-01   -0.37006E-01 19784   0.109E+01    0.394E+00
DAV:  12    -0.178135317129E+03    0.52681E-01   -0.90598E-02 21008   0.722E+00    0.278E+00
DAV:  13    -0.178129213964E+03    0.61032E-02   -0.43266E-02 20680   0.345E+00    0.107E+00
DAV:  14    -0.178123177447E+03    0.60365E-02   -0.15848E-02 20392   0.418E+00    0.153E+00
DAV:  15    -0.178123511762E+03   -0.33431E-03   -0.58852E-03 20944   0.164E+00    0.895E-02
DAV:  16    -0.178123583503E+03   -0.71741E-04   -0.11352E-03 20272   0.458E-01    0.141E-01
DAV:  17    -0.178123597942E+03   -0.14439E-04   -0.10676E-04 20344   0.165E-01    0.913E-02
DAV:  18    -0.178123590629E+03    0.73136E-05   -0.56569E-06  8992   0.968E-02    0.415E-02
DAV:  19    -0.178123586212E+03    0.44161E-05   -0.21247E-05 10440   0.669E-02
   1 F= -.17812359E+03 E0= -.17812359E+03  d E =-.523415E-32  mag=     6.0000

MnSnO2F6, as DFT relaxed it:
C2/m; a 9.558, b 5.616, c 9.602, α 90.0, β 91.2, γ 90.0
Mn 4i 0.332 0.000 0.250
Sn 2c 0.000 0.000 0.500
Sn 2a 0.000 0.000 0.000
O 4i 0.304 0.000 0.788
O 4i 0.633 0.000 0.320
F 8j 0.555 0.250 0.867
F 4i 0.806 0.000 0.923
F 8j 0.386 0.750 0.407
F 4i 0.134 0.000 0.346
Mn has 6 F at 2.11–2.13 Å; Sn has 6 F at 1.97–1.98 Å; O–O contacts of 1.21 Å.

The relaxation of MnSnO2F6 on the coarser k-mesh, printed by the script:
step   energy/eV  volume/Å³  force/(eV/Å)  pressure/GPa  cycles
   1  -182.69256     259.98        0.4547         1.508      22
   2  -182.70151    254.814        0.4429         1.955      13
   3  -182.74982    257.959        0.0548        -0.152      16
   4  -182.75114    257.954        0.0225         0.047      13
   5  -182.75158    257.657        0.0029        -0.001      15

VASP's OSZICAR for MnSnO2F6, on the final 5×5×3 k-mesh:
       N       E                     dE             d eps       ncg     rms          rms(c)
DAV:   1     0.375284804020E+04    0.37528E+04   -0.75962E+04 19900   0.803E+03
DAV:   2     0.103027249899E+04   -0.27226E+04   -0.24806E+04 20288   0.213E+03
DAV:   3     0.219223539437E+02   -0.10084E+04   -0.94490E+03 20196   0.823E+02
DAV:   4    -0.215252721670E+03   -0.23718E+03   -0.22442E+03 19804   0.417E+02
DAV:   5    -0.260248352774E+03   -0.44996E+02   -0.43294E+02 20688   0.236E+02
DAV:   6    -0.266479226751E+03   -0.62309E+01   -0.60957E+01 20712   0.898E+01    0.650E+01
DAV:   7    -0.197799062177E+03    0.68680E+02   -0.27661E+02 20160   0.116E+02    0.486E+01
DAV:   8    -0.177979350428E+03    0.19820E+02   -0.18138E+01 19920   0.131E+02    0.376E+01
DAV:   9    -0.179698344614E+03   -0.17190E+01   -0.47095E+00 20232   0.245E+01    0.315E+01
DAV:  10    -0.182372808885E+03   -0.26745E+01   -0.85744E+00 19720   0.594E+01    0.129E+01
DAV:  11    -0.182251242721E+03    0.12157E+00   -0.26125E+00 19624   0.305E+01    0.113E+01
DAV:  12    -0.182777837065E+03   -0.52659E+00   -0.93417E-01 19372   0.178E+01    0.511E+00
DAV:  13    -0.182758222669E+03    0.19614E-01   -0.40093E-01 19440   0.117E+01    0.398E+00
DAV:  14    -0.182749858641E+03    0.83640E-02   -0.86946E-02 20360   0.417E+00    0.158E+00
DAV:  15    -0.182753526899E+03   -0.36683E-02   -0.10967E-02 20096   0.151E+00    0.105E+00
DAV:  16    -0.182751357412E+03    0.21695E-02   -0.10608E-02 19200   0.194E+00    0.406E-01
DAV:  17    -0.182751793493E+03   -0.43608E-03   -0.28026E-03 20452   0.585E-01    0.158E-01
DAV:  18    -0.182751927118E+03   -0.13362E-03   -0.36460E-04 19320   0.207E-01    0.770E-02
DAV:  19    -0.182751937026E+03   -0.99077E-05   -0.56983E-05 14256   0.866E-02    0.588E-02
DAV:  20    -0.182751905998E+03    0.31027E-04   -0.27090E-05 10104   0.144E-01    0.110E-02
DAV:  21    -0.182751893962E+03    0.12036E-04   -0.32281E-05 11988   0.563E-02    0.103E-02
DAV:  22    -0.182751899039E+03   -0.50769E-05   -0.56162E-06  8456   0.630E-02
   1 F= -.18275190E+03 E0= -.18275190E+03  d E =-.551758E-50  mag=    13.9998

MnF3, as DFT relaxed it:
C2/c; a 8.908, b 5.091, c 5.373, α 90.0, β 124.2, γ 90.0
Mn 4d 0.250 0.250 0.500
F 4e 0.000 0.650 0.750
F 8f 0.201 0.043 0.755
Mn has 6 F at 1.87–1.96 Å.

The relaxation of MnF3 on the coarser k-mesh, printed by the script:
step  energy/eV  volume/Å³  force/(eV/Å)  pressure/GPa  cycles
   1   -71.8471    109.342        0.0264        -1.186      21
   2  -71.85827    107.169        0.0337        -0.447      14
   3  -71.87564    103.162        0.0989        -0.623      15
   4   -71.8787    103.193        0.0645         0.586      14
   5  -71.88763    102.709        0.0421         0.166      15
   6  -71.89044    100.751        0.0552        -0.621      16
   7  -71.89199    100.645        0.0103         0.047      15
   8  -71.89225    100.751        0.0073         0.029      14

VASP's OSZICAR for MnF3, on the final 8×8×8 k-mesh:
       N       E                     dE             d eps       ncg     rms          rms(c)
DAV:   1     0.138073794184E+04    0.13807E+04   -0.43695E+04 46069   0.246E+03
DAV:   2     0.923491000810E+02   -0.12884E+04   -0.12068E+04 47154   0.121E+03
DAV:   3    -0.101098135855E+03   -0.19345E+03   -0.18076E+03 57973   0.456E+02
DAV:   4    -0.112305786700E+03   -0.11208E+02   -0.10816E+02 58223   0.122E+02
DAV:   5    -0.112732571073E+03   -0.42678E+00   -0.41606E+00 55384   0.200E+01
DAV:   6    -0.112762940748E+03   -0.30370E-01   -0.30075E-01 57568   0.547E+00    0.232E+01
DAV:   7    -0.745575987395E+02    0.38205E+02   -0.29384E+01 47920   0.114E+02    0.124E+01
DAV:   8    -0.718637233541E+02    0.26939E+01   -0.13370E+01 56776   0.786E+01    0.593E+00
DAV:   9    -0.719434950886E+02   -0.79772E-01   -0.51576E-01 54231   0.981E+00    0.423E+00
DAV:  10    -0.718446140508E+02    0.98881E-01   -0.66065E-01 48016   0.119E+01    0.171E+00
DAV:  11    -0.718802075607E+02   -0.35594E-01   -0.52731E-02 50168   0.505E+00    0.580E-01
DAV:  12    -0.718834108716E+02   -0.32033E-02   -0.99143E-03 54248   0.260E+00    0.272E-01
DAV:  13    -0.718852936581E+02   -0.18828E-02   -0.32824E-03 53752   0.133E+00    0.948E-02
DAV:  14    -0.718856652725E+02   -0.37161E-03   -0.38250E-04 52424   0.824E-01    0.869E-02
DAV:  15    -0.718856957163E+02   -0.30444E-04   -0.18099E-04 56648   0.261E-01    0.394E-02
DAV:  16    -0.718857107417E+02   -0.15025E-04   -0.49023E-05 52208   0.136E-01    0.176E-02
DAV:  17    -0.718857048438E+02    0.58979E-05   -0.35677E-06 27632   0.654E-02    0.970E-03
DAV:  18    -0.718857234844E+02   -0.18641E-04   -0.46082E-06 26112   0.718E-02    0.375E-03
DAV:  19    -0.718857279749E+02   -0.44905E-05   -0.10381E-06 21640   0.395E-02    0.211E-03
DAV:  20    -0.718857269123E+02    0.10626E-05   -0.12353E-06 22520   0.280E-02
   1 F= -.71885727E+02 E0= -.71884528E+02  d E =-.239870E-02  mag=     8.0000

SnF4, as DFT relaxed it:
I4/mmm; a 4.067, b 4.067, c 7.699, α 90.0, β 90.0, γ 90.0
Sn 2a 0.000 0.000 0.000
F 4e 0.000 0.000 0.755
F 4c 0.500 0.000 0.000
Sn has 6 F at 1.89–2.03 Å.

The relaxation of SnF4 on the coarser k-mesh, printed by the script:
step  energy/eV  volume/Å³  force/(eV/Å)  pressure/GPa  cycles
   1  -48.77392      69.82        0.0803        -1.944       8
   2  -48.79527     68.429        0.0442        -1.479      11
   3  -48.82837     65.892        0.0393        -0.676      11
   4    -48.841     63.399        0.1146          0.47      10
   5   -48.8415      63.66        0.0203          0.11       8

VASP's OSZICAR for SnF4, on the final 7×7×6 k-mesh:
       N       E                     dE             d eps       ncg     rms          rms(c)
DAV:   1    -0.488436211012E+02   -0.48844E+02   -0.11081E+00  9792   0.336E+01    0.158E+00
DAV:   2    -0.488415600262E+02    0.20611E-02   -0.69490E-02 10496   0.425E+00    0.113E+00
DAV:   3    -0.488412252901E+02    0.33474E-03   -0.71891E-03 10520   0.201E+00    0.453E-01
DAV:   4    -0.488414533693E+02   -0.22808E-03   -0.14096E-03 11764   0.754E-01    0.105E-01
DAV:   5    -0.488414528737E+02    0.49556E-06   -0.11507E-04 11612   0.249E-01    0.279E-02
DAV:   6    -0.488414437424E+02    0.91313E-05   -0.22524E-05 11880   0.119E-01    0.137E-02
DAV:   7    -0.488414429749E+02    0.76753E-06   -0.32001E-06  7116   0.374E-02
   1 F= -.48841443E+02 E0= -.48841443E+02  d E =-.850782E-18

MnF4, as DFT relaxed it:
I41/a (origin choice 1); a 12.601, b 12.601, c 5.750, α 90.0, β 90.0, γ 90.0
Mn 16f 0.879 0.628 0.393
F 16f 0.025 0.630 0.354
F 16f 0.732 0.129 0.854
F 16f 0.385 0.028 0.089
F 16f 0.885 0.727 0.594
Mn has 6 F at 1.70–1.93 Å.

The relaxation of MnF4 on the coarser k-mesh, printed by the script:
step   energy/eV  volume/Å³  force/(eV/Å)  pressure/GPa  cycles
   1  -322.58183     470.39        0.3449        -1.851      21
   2  -322.60749    464.768          0.34        -1.591      11
   3  -322.64006      459.4        0.2065        -0.814      10
   4  -322.65301    456.526        0.0216        -0.001      12

VASP's OSZICAR for MnF4, on the final 5×3×3 k-mesh:
       N       E                     dE             d eps       ncg     rms          rms(c)
DAV:   1     0.112120049640E+05    0.11212E+05   -0.15806E+05 22432   0.260E+03
DAV:   2     0.243070232184E+04   -0.87813E+04   -0.81794E+04 24584   0.125E+03
DAV:   3     0.490850003801E+02   -0.23816E+04   -0.21835E+04 34240   0.788E+02
DAV:   4    -0.447889211122E+03   -0.49697E+03   -0.44014E+03 36024   0.430E+02
DAV:   5    -0.533257265844E+03   -0.85368E+02   -0.78741E+02 33992   0.263E+02
DAV:   6    -0.547246353986E+03   -0.13989E+02   -0.13700E+02 36536   0.864E+01    0.609E+01
DAV:   7    -0.337516360645E+03    0.20973E+03   -0.13216E+02 33928   0.141E+02    0.299E+01
DAV:   8    -0.326293423592E+03    0.11223E+02   -0.10268E+02 36304   0.143E+02    0.265E+01
DAV:   9    -0.323810811212E+03    0.24826E+01   -0.21313E+01 36160   0.126E+02    0.108E+01
DAV:  10    -0.322534260107E+03    0.12766E+01   -0.23791E+00 37328   0.191E+01    0.626E+00
DAV:  11    -0.322788433054E+03   -0.25417E+00   -0.20827E+00 36584   0.225E+01    0.544E+00
DAV:  12    -0.322646429652E+03    0.14200E+00   -0.78084E-01 30104   0.227E+01    0.115E+00
DAV:  13    -0.322644178364E+03    0.22513E-02   -0.13441E-01 36560   0.423E+00    0.510E-01
DAV:  14    -0.322651044438E+03   -0.68661E-02   -0.20258E-02 30928   0.180E+00    0.228E-01
DAV:  15    -0.322653362831E+03   -0.23184E-02   -0.51699E-03 35568   0.139E+00    0.395E-01
DAV:  16    -0.322651796560E+03    0.15663E-02   -0.21110E-03 34888   0.851E-01    0.155E-01
DAV:  17    -0.322651534947E+03    0.26161E-03   -0.11938E-03 32464   0.612E-01    0.261E-02
DAV:  18    -0.322651545077E+03   -0.10130E-04   -0.14982E-04 22816   0.127E-01    0.177E-02
DAV:  19    -0.322651534589E+03    0.10488E-04   -0.12973E-05 13536   0.458E-02
   1 F= -.32265153E+03 E0= -.32265153E+03  d E =-.108859E-20  mag=    24.0000

O, as DFT relaxed it:
C2/m; a 5.628, b 3.272, c 4.215, α 90.0, β 121.6, γ 90.0
O 4i 0.521 0.500 0.156
O–O contacts of 1.21 Å.

The relaxation of O on the coarser k-mesh, printed by the script:
step  energy/eV  volume/Å³  force/(eV/Å)  pressure/GPa  cycles
   1    -11.602     37.096        1.6861          -3.3      19
   2   -11.6032     36.359        1.6812        -3.323      12
   3   -11.6108     32.084        1.4125         -2.62      13
   4  -11.61164     31.813        1.3278         3.004      12
   5  -11.62405     36.474        0.3525        -0.935      14
   6  -11.62739     34.811        0.1658        -0.515      12
   7  -11.62689     31.366        0.0635          0.44      13
   8  -11.63092     33.064        0.2554        -0.515      13
   9  -11.63252     32.194          0.31        -0.506      11
  10  -11.63317      32.34        0.2846         0.635      12
  11  -11.63546     32.888        0.1296        -0.302      12
  12  -11.63578     32.996        0.1049        -0.259      11
  13  -11.63597     33.188        0.0408        -0.013      12
  14  -11.63599     33.132        0.0681        -0.212      12
  15  -11.63602     33.067        0.0033        -0.077      12

VASP's OSZICAR for O, on the final 13×12×9 k-mesh:
       N       E                     dE             d eps       ncg     rms          rms(c)
DAV:   1     0.924235187546E+02    0.92424E+02   -0.59968E+03 53452   0.733E+02
DAV:   2    -0.907791549631E+01   -0.10150E+03   -0.86574E+02 66642   0.289E+02
DAV:   3    -0.157691580353E+02   -0.66912E+01   -0.65895E+01 77135   0.691E+01
DAV:   4    -0.158821616989E+02   -0.11300E+00   -0.11291E+00 70098   0.115E+01
DAV:   5    -0.158847937027E+02   -0.26320E-02   -0.26316E-02 74327   0.192E+00
DAV:   6    -0.158848735420E+02   -0.79839E-04   -0.79832E-04 71868   0.349E-01    0.607E+00
DAV:   7    -0.115517171239E+02    0.43332E+01   -0.76151E-01 62070   0.124E+01    0.411E+00
DAV:   8    -0.116418191329E+02   -0.90102E-01   -0.29687E-01 72993   0.553E+00    0.193E+00
DAV:   9    -0.116138669820E+02    0.27952E-01   -0.87754E-02 82262   0.281E+00    0.983E-01
DAV:  10    -0.116348087841E+02   -0.20942E-01   -0.29323E-02 63256   0.196E+00    0.320E-01
DAV:  11    -0.116356508221E+02   -0.84204E-03   -0.21245E-03 70067   0.524E-01    0.127E-01
DAV:  12    -0.116357506184E+02   -0.99796E-04   -0.32597E-04 62289   0.226E-01    0.687E-02
DAV:  13    -0.116358714025E+02   -0.12078E-03   -0.10593E-04 60684   0.107E-01    0.123E-02
DAV:  14    -0.116358758479E+02   -0.44454E-05   -0.63748E-06 76452   0.201E-02    0.783E-03
DAV:  15    -0.116358775286E+02   -0.16807E-05   -0.58867E-06 61994   0.245E-02    0.395E-03
DAV:  16    -0.116358774535E+02    0.75158E-07   -0.82432E-07 63200   0.829E-03
   1 F= -.11635877E+02 E0= -.11635877E+02  d E =-.857000E-19  mag=     2.0000

The lowest states of the two searches for MnSnF7, in the potential:
group  atoms  Å³/atom  meV/atom
Cmcm      18    13.25       0.0
Cmcm      18    13.25       0.0
Cmmm      18    13.28       1.7
Cmmm      18    13.27       1.7
Cc        18    13.39       3.8
Cc        18    13.38       3.8
P-1       18    12.79      11.0
P-1       18    12.79      11.0
C2/c      18    11.79      15.1
C2/c      18    11.78      15.1
P-1       18    12.70      15.3
P-1       18    12.70      15.3

The lowest of them:
Cmcm; a 5.588, b 15.282, c 5.588, α 90.0, β 90.0, γ 90.0
Mn 4c 0.000 0.876 0.750
Sn 4c 0.000 0.620 0.750
F 4c 0.500 0.997 0.750
F 16h 0.751 0.635 0.995
F 4c 0.000 0.751 0.750
F 4c 0.000 0.988 0.750
Mn has 6 F at 1.72–2.00 Å; Sn has 6 F at 1.88–2.00 Å.

The lowest states of the two searches for MnSnF8, in the potential:
group  atoms  Å³/atom  meV/atom
C2/c      20    12.66       0.0
P1        20    12.17       0.4
P-1       20    12.62       5.3
P-1       20    12.62       5.3
P-1       20    12.53       5.4
P-1       20    12.53       5.4
P-1       20    12.65       6.1
P-1       20    12.65       6.1
C2/c      20    13.00       6.3
C2/c      20    13.01       6.3
P21/m     20    12.71       6.3
P21/m     20    12.72       6.3

The lowest of them:
C2/c; a 9.547, b 5.666, c 9.361, α 90.0, β 91.2, γ 90.0
Mn 4e 0.500 0.023 0.750
Sn 4c 0.250 0.750 0.500
F 8f 0.651 0.013 0.630
F 8f 0.839 0.002 0.407
F 8f 0.582 0.227 0.857
F 8f 0.413 0.222 0.141
Mn has 6 F at 1.71–1.91 Å; Sn has 6 F at 1.87–2.06 Å.

The lowest states of the two searches for MnSnO2F6, in the potential:
group  atoms  Å³/atom  meV/atom
C2/m      20    13.00       0.0
C2/m      20    13.00       0.0
C2/c      20    13.05       0.5
P6122     60    13.15       3.0
P1        60    13.08      22.8
P1        20    15.07      24.5
P-1       20    14.52      26.6
P1        20    16.38      33.5
P1        20    17.26      40.7
P-1       10    17.16      40.8
P1        30    17.21      40.8
C2        10    17.31      41.1

The lowest of them:
C2/m; a 9.598, b 5.622, c 9.638, α 90.0, β 91.2, γ 90.0
Mn 4i 0.333 0.000 0.250
Sn 2c 0.000 0.000 0.500
Sn 2a 0.000 0.000 0.000
O 4i 0.305 0.000 0.790
O 4i 0.632 0.000 0.317
F 8j 0.558 0.252 0.871
F 4i 0.812 0.000 0.918
F 8j 0.391 0.747 0.404
F 4i 0.138 0.000 0.353
Mn has 6 F at 2.11–2.14 Å; Sn has 6 F at 1.95–1.96 Å; O–O contacts of 1.21 Å.

The lowest states of the two searches for Mn2Sn2OF12, in the potential:
group  atoms  Å³/atom  meV/atom
P-1       17    12.87       0.0
P1        34    13.06       2.9
C2        17    13.28       5.0
P1        34    13.34       7.5
Cc        34    13.37       7.5
P1        17    12.90       7.7
P1        17    12.89       7.7
Cc        34    13.29       8.2
P1        17    12.50       8.6
P1        17    12.51       8.8
P1        17    12.87       9.7
P1        17    12.85      10.2

The lowest of them:
P-1; a 5.171, b 5.554, c 8.130, α 71.8, β 80.6, γ 89.4
Mn 2i 0.699 0.123 0.231
Sn 2i 0.829 0.393 0.736
O 1g 0.000 0.500 0.500
F 2i 0.244 0.008 0.559
F 2i 0.651 0.269 0.994
F 2i 0.488 0.406 0.287
F 2i 0.622 0.098 0.734
F 2i 0.016 0.352 0.180
F 2i 0.097 0.156 0.834
Mn has 6 F at 1.71–2.03 Å; Sn has 6 O/F at 1.89–2.05 Å.
